# More states and competing phases in DFT: Na4Tl2Zn12Ag3Hg3Au36

DFT here is VASP in r²SCAN+rVV10.

TlHg2, as DFT relaxed it:
Immm; a 3.382, b 3.968, c 11.865, α 90.0, β 90.0, γ 90.0
Tl 2a 0.000 0.000 0.000
Hg 4i 0.000 0.000 0.674
Tl has 14 neighbours at 3.33–3.97 Å; Hg has 11 neighbours at 3.17–3.87 Å.

The relaxation of TlHg2 on the coarser k-mesh, printed by the script:
step   energy/eV  volume/Å³  force/(eV/Å)  pressure/GPa  cycles
   1  -150.06556     82.581         0.007        -1.149       9
   2  -150.07277     80.935        0.0048        -0.549      10
   3  -150.08509     79.318        0.0393         0.142      11
   4  -150.08664     78.628        0.0019         0.454      11
   5  -150.08928     79.491        0.0048         0.081      11
   6  -150.08955     79.945        0.0048        -0.139      13
   7  -150.09054     79.602        0.0006         0.021      11

VASP's OSZICAR for TlHg2, on the final 10×9×6 k-mesh:
       N       E                     dE             d eps       ncg     rms          rms(c)
DAV:   1    -0.150086246895E+03   -0.15009E+03   -0.62277E-01 27764   0.119E+01    0.112E+00
DAV:   2    -0.150074138843E+03    0.12108E-01   -0.72706E-02 30996   0.380E+00    0.615E-01
DAV:   3    -0.150073475613E+03    0.66323E-03   -0.10911E-02 31180   0.993E-01    0.215E-01
DAV:   4    -0.150073429962E+03    0.45651E-04   -0.80307E-04 28034   0.455E-01    0.757E-02
DAV:   5    -0.150073399747E+03    0.30215E-04   -0.88860E-05 30700   0.991E-02    0.229E-02
DAV:   6    -0.150073397657E+03    0.20904E-05   -0.10882E-05 25416   0.294E-02    0.108E-02
DAV:   7    -0.150073400156E+03   -0.24991E-05   -0.76737E-07 16252   0.141E-02    0.311E-03
DAV:   8    -0.150073401686E+03   -0.15305E-05   -0.28828E-07 14126   0.675E-03    0.124E-03
DAV:   9    -0.150073401453E+03    0.23290E-06   -0.13327E-07 13625   0.592E-03
   1 F= -.15007340E+03 E0= -.15007040E+03  d E =-.600438E-02

TlHg3, as DFT relaxed it:
Pm-3m; a 4.726, b 4.726, c 4.726, α 90.0, β 90.0, γ 90.0
Tl 1a 0.000 0.000 0.000
Hg 3c 0.000 0.500 0.500
Tl has 12 neighbours at 3.34 Å; Hg has 12 neighbours at 3.34 Å.

The relaxation of TlHg3 on the coarser k-mesh, printed by the script:
step   energy/eV  volume/Å³  force/(eV/Å)  pressure/GPa  cycles
   1  -198.78121     109.45             0        -1.018       9
   2  -198.79215    107.276             0        -0.417      14
   3  -198.79468    105.549             0         0.121      14

VASP's OSZICAR for TlHg3, on the final 7×7×7 k-mesh:
       N       E                     dE             d eps       ncg     rms          rms(c)
DAV:   1    -0.198830112576E+03   -0.19883E+03   -0.79618E-01  3824   0.104E+01    0.122E+00
DAV:   2    -0.198808231388E+03    0.21881E-01   -0.74132E-02  4320   0.299E+00    0.524E-01
DAV:   3    -0.198806978624E+03    0.12528E-02   -0.86073E-03  4064   0.708E-01    0.162E-01
DAV:   4    -0.198806842636E+03    0.13599E-03   -0.49051E-04  3760   0.263E-01    0.644E-02
DAV:   5    -0.198806787098E+03    0.55538E-04   -0.10021E-04  4016   0.724E-02    0.190E-02
DAV:   6    -0.198806787257E+03   -0.15915E-06   -0.89678E-06  3488   0.261E-02
   1 F= -.19880679E+03 E0= -.19880381E+03  d E =-.596249E-02

TlAu, as DFT relaxed it:
P21/m; a 4.043, b 4.158, c 5.761, α 90.0, β 107.4, γ 90.0
Tl 2e 0.835 0.750 0.705
Au 2e 0.373 0.250 0.827
Tl has 6 Au at 2.93–3.05 Å; Au–Au contacts of 2.85 Å.

The relaxation of TlAu on the coarser k-mesh, printed by the script:
step   energy/eV  volume/Å³  force/(eV/Å)  pressure/GPa  cycles
   1  -204.22892     96.582        0.1319        -2.257       8
   2  -204.24727     94.659        0.1484        -1.337      11
   3  -204.27596     92.841        0.0596        -0.295      11
   4  -204.26662     91.643        0.0499         0.642      10
   5  -204.27905     92.573        0.0209        -0.057      11
   6  -204.27906      92.41        0.0038         0.043      11

VASP's OSZICAR for TlAu, on the final 9×8×6 k-mesh:
       N       E                     dE             d eps       ncg     rms          rms(c)
DAV:   1    -0.204276511497E+03   -0.20428E+03   -0.93207E-01 19680   0.141E+01    0.399E+00
DAV:   2    -0.204246997655E+03    0.29514E-01   -0.10948E-01 24072   0.520E+00    0.304E+00
DAV:   3    -0.204245912777E+03    0.10849E-02   -0.24992E-02 22720   0.220E+00    0.683E-01
DAV:   4    -0.204245443854E+03    0.46892E-03   -0.34206E-03 23520   0.105E+00    0.630E-02
DAV:   5    -0.204245455399E+03   -0.11544E-04   -0.21220E-04 26264   0.256E-01    0.314E-02
DAV:   6    -0.204245464098E+03   -0.86989E-05   -0.19688E-05 20168   0.612E-02    0.781E-03
DAV:   7    -0.204245469275E+03   -0.51774E-05   -0.17500E-06 12168   0.259E-02    0.208E-03
DAV:   8    -0.204245469335E+03   -0.59757E-07   -0.69230E-07 10056   0.122E-02
   1 F= -.20424547E+03 E0= -.20424274E+03  d E =-.545477E-02

TlAu2, as DFT relaxed it:
Cmce; a 15.605, b 5.636, c 5.652, α 90.0, β 90.0, γ 90.0
Tl 8d 0.184 0.500 0.500
Au 8d 0.125 0.500 0.000
Au 8f 0.000 0.825 0.823
Tl has 7 Au at 2.96–3.20 Å; Au–Au contacts of 2.81–2.95 Å.

The relaxation of TlAu2 on the coarser k-mesh, printed by the script:
step   energy/eV  volume/Å³  force/(eV/Å)  pressure/GPa  cycles
   1  -605.98344    238.199        0.1233         4.116      10
   2  -606.11274    247.035        0.0306         0.576      15
   3  -606.11632    248.559        0.0068         0.015      12

VASP's OSZICAR for TlAu2, on the final 6×6×5 k-mesh:
       N       E                     dE             d eps       ncg     rms          rms(c)
DAV:   1    -0.606263819146E+03   -0.60626E+03   -0.41413E+00 25096   0.252E+01    0.116E+01
DAV:   2    -0.606163034937E+03    0.10078E+00   -0.63123E-01 24672   0.132E+01    0.766E+00
DAV:   3    -0.606167180913E+03   -0.41460E-02   -0.14882E-01 29744   0.363E+00    0.349E+00
DAV:   4    -0.606167156176E+03    0.24737E-04   -0.11281E-02 26920   0.185E+00    0.556E-01
DAV:   5    -0.606166959164E+03    0.19701E-03   -0.24239E-03 25120   0.933E-01    0.127E-01
DAV:   6    -0.606167027344E+03   -0.68180E-04   -0.71043E-04 28264   0.243E-01    0.667E-02
DAV:   7    -0.606167043201E+03   -0.15857E-04   -0.72450E-05 23664   0.165E-01    0.401E-02
DAV:   8    -0.606167056394E+03   -0.13192E-04   -0.33465E-05 19496   0.638E-02    0.576E-03
DAV:   9    -0.606167055272E+03    0.11219E-05   -0.24948E-06 10232   0.240E-02
   1 F= -.60616706E+03 E0= -.60615767E+03  d E =-.187710E-01

Tl3Au, as DFT relaxed it:
Cmcm; a 3.971, b 12.197, c 8.764, α 90.0, β 90.0, γ 90.0
Tl 8f 0.500 0.134 0.054
Tl 4c 0.500 0.442 0.250
Au 4c 0.000 0.250 0.250
Tl has 2 or 3 Au at 2.99–3.07 Å.

The relaxation of Tl3Au on the coarser k-mesh, printed by the script:
step   energy/eV  volume/Å³  force/(eV/Å)  pressure/GPa  cycles
   1  -414.69984    219.205        0.0366        -1.244       9
   2  -414.71901    214.831        0.0488        -0.579      11
   3  -414.73876    212.074        0.0315        -0.036      11
   4  -414.74192    212.524        0.0315        -0.075      11
   5  -414.74281    212.203        0.0102        -0.002      11

VASP's OSZICAR for Tl3Au, on the final 9×6×4 k-mesh:
       N       E                     dE             d eps       ncg     rms          rms(c)
DAV:   1    -0.414766803356E+03   -0.41477E+03   -0.23950E+00 16896   0.221E+01    0.629E+00
DAV:   2    -0.414729212550E+03    0.37591E-01   -0.28499E-01 18608   0.689E+00    0.381E+00
DAV:   3    -0.414728738261E+03    0.47429E-03   -0.96667E-02 19672   0.387E+00    0.440E-01
DAV:   4    -0.414726006989E+03    0.27313E-02   -0.12353E-02 17976   0.175E+00    0.771E-02
DAV:   5    -0.414726110969E+03   -0.10398E-03   -0.15395E-03 16544   0.553E-01    0.302E-02
DAV:   6    -0.414726127562E+03   -0.16593E-04   -0.93902E-05 16200   0.169E-01    0.147E-02
DAV:   7    -0.414726143514E+03   -0.15952E-04   -0.24822E-05 16968   0.722E-02    0.581E-03
DAV:   8    -0.414726146484E+03   -0.29693E-05   -0.20574E-06  8200   0.183E-02    0.196E-03
DAV:   9    -0.414726146625E+03   -0.14110E-06   -0.12869E-06  7504   0.140E-02
   1 F= -.41472615E+03 E0= -.41471826E+03  d E =-.157645E-01

TlHg2Au, as DFT relaxed it:
P21/m; a 4.296, b 8.266, c 5.709, α 90.0, β 108.9, γ 90.0
Tl 2e 0.932 0.750 0.869
Hg 4f 0.390 0.461 0.733
Au 2e 0.825 0.250 0.572
Tl has 3 Au at 3.02–3.41 Å; Hg has 3 Au at 2.89–2.92 Å.

The relaxation of TlHg2Au on the coarser k-mesh, printed by the script:
step   energy/eV  volume/Å³  force/(eV/Å)  pressure/GPa  cycles
   1    -399.133    197.536         0.071        -1.229      10
   2  -399.15361    193.609        0.0743        -0.217      12
   3  -399.17948    192.347        0.0223        -0.045      13
   4  -399.17711    191.829        0.0446          0.05      14
   5   -399.1855    191.885        0.0121         0.093      16
   6   -399.1858    191.803         0.007         0.093      14

VASP's OSZICAR for TlHg2Au, on the final 8×6×4 k-mesh:
       N       E                     dE             d eps       ncg     rms          rms(c)
DAV:   1    -0.399174706620E+03   -0.39917E+03   -0.22319E+00 20184   0.246E+01    0.797E+00
DAV:   2    -0.399130621128E+03    0.44085E-01   -0.33483E-01 23760   0.777E+00    0.401E+00
DAV:   3    -0.399130330872E+03    0.29026E-03   -0.94521E-02 25792   0.252E+00    0.103E+00
DAV:   4    -0.399128681135E+03    0.16497E-02   -0.58486E-03 23608   0.102E+00    0.651E-01
DAV:   5    -0.399128550269E+03    0.13087E-03   -0.17327E-03 23712   0.383E-01    0.135E-01
DAV:   6    -0.399128556934E+03   -0.66651E-05   -0.15290E-04 25680   0.135E-01    0.229E-02
DAV:   7    -0.399128560211E+03   -0.32765E-05   -0.95933E-06 12712   0.395E-02    0.185E-02
DAV:   8    -0.399128563091E+03   -0.28799E-05   -0.25224E-06  9360   0.241E-02    0.970E-03
DAV:   9    -0.399128564695E+03   -0.16038E-05   -0.15725E-06  9144   0.176E-02
   1 F= -.39912856E+03 E0= -.39912270E+03  d E =-.117377E-01

TlHgAu2, as DFT relaxed it:
Pnma; a 6.878, b 5.561, c 9.363, α 90.0, β 90.0, γ 90.0
Tl 4c 0.936 0.750 0.862
Hg 4c 0.842 0.750 0.308
Au 8d 0.682 0.498 0.077
Tl has 6 Au at 3.02–3.11 Å; Hg has 6 Au at 2.80–2.93 Å; Au–Au contacts of 2.76–2.89 Å.

The relaxation of TlHgAu2 on the coarser k-mesh, printed by the script:
step   energy/eV  volume/Å³  force/(eV/Å)  pressure/GPa  cycles
   1  -800.78436    369.177        0.0542          -1.9       9
   2  -800.83696    361.809        0.0613        -0.764      14
   3  -800.87067      358.2        0.0444        -0.097      18
   4  -800.87505    357.898        0.0205         0.184      13
   5  -800.87728    358.514        0.0168        -0.039      14
   6  -800.87026    359.066        0.0578        -0.168      18
   7  -800.87778    358.617        0.0024        -0.134      15
   8  -800.87804    358.087        0.0048        -0.006      15

VASP's OSZICAR for TlHgAu2, on the final 6×5×4 k-mesh:
       N       E                     dE             d eps       ncg     rms          rms(c)
DAV:   1    -0.800875779555E+03   -0.80088E+03   -0.49230E+00 18056   0.242E+01    0.117E+01
DAV:   2    -0.800830299761E+03    0.45480E-01   -0.61970E-01 20976   0.658E+00    0.739E+00
DAV:   3    -0.800832646290E+03   -0.23465E-02   -0.24279E-01 22648   0.346E+00    0.116E+00
DAV:   4    -0.800824721345E+03    0.79249E-02   -0.33894E-02 20744   0.179E+00    0.739E-01
DAV:   5    -0.800824193542E+03    0.52780E-03   -0.76485E-03 20720   0.535E-01    0.338E-01
DAV:   6    -0.800824298278E+03   -0.10474E-03   -0.70968E-04 20504   0.210E-01    0.519E-02
DAV:   7    -0.800824298196E+03    0.81338E-07   -0.14793E-04 18224   0.832E-02    0.428E-02
DAV:   8    -0.800824300593E+03   -0.23962E-05   -0.89569E-06  8728   0.328E-02
   1 F= -.80082430E+03 E0= -.80080904E+03  d E =-.305239E-01

Hg5Au6, as DFT relaxed it:
P63/mcm; a 7.065, b 7.065, c 10.178, α 90.0, β 90.0, γ 120.0
Hg 6g 0.588 0.000 0.250
Hg 4d 0.333 0.667 0.000
Au 12k 0.241 0.000 0.111
Hg has 6 Au at 2.83–2.96 Å; Au–Au contacts of 2.82–2.95 Å.

The relaxation of Hg5Au6 on the coarser k-mesh, printed by the script:
step    energy/eV  volume/Å³  force/(eV/Å)  pressure/GPa  cycles
   1  -1080.19698    450.865        0.0734        -2.544      10
   2  -1080.30827    438.461        0.0131        -0.206      11
   3  -1080.30699    437.312        0.0106          0.41      14
   4  -1080.30864    438.131        0.0058         0.196      15
   5   -1080.3089    438.376        0.0037         0.211      15
   6  -1080.30847     439.94        0.0047        -0.037      19

VASP's OSZICAR for Hg5Au6, on the final 6×6×4 k-mesh:
       N       E                     dE             d eps       ncg     rms          rms(c)
DAV:   1    -0.108060859531E+04   -0.10806E+04   -0.83397E+00 16404   0.202E+01    0.132E+01
DAV:   2    -0.108045363084E+04    0.15496E+00   -0.75827E-01 18436   0.565E+00    0.920E+00
DAV:   3    -0.108046102511E+04   -0.73943E-02   -0.32989E-01 19148   0.290E+00    0.114E+00
DAV:   4    -0.108044429051E+04    0.16735E-01   -0.75380E-02 16612   0.190E+00    0.524E-01
DAV:   5    -0.108044507674E+04   -0.78623E-03   -0.52506E-03 19820   0.401E-01    0.295E-01
DAV:   6    -0.108044513938E+04   -0.62637E-04   -0.40352E-04 18644   0.126E-01    0.111E-01
DAV:   7    -0.108044519325E+04   -0.53871E-04   -0.24204E-05  8236   0.394E-02    0.249E-02
DAV:   8    -0.108044519658E+04   -0.33306E-05   -0.60615E-06  6588   0.218E-02
   1 F= -.10804452E+04 E0= -.10804333E+04  d E =-.238421E-01

Na2TlHgAu8, as DFT relaxed it:
P-4m2; a 5.553, b 5.553, c 7.790, α 90.0, β 90.0, γ 90.0
Na 2g 0.500 0.000 0.745
Tl 1b 0.500 0.500 0.000
Hg 1d 0.000 0.000 0.500
Au 4k 0.500 0.751 0.377
Au 4j 0.751 0.000 0.125
Na has 12 Au at 3.18–3.28 Å; Tl has 12 Au at 3.25–3.26 Å; Hg has 12 Au at 3.23–3.25 Å; Au–Au contacts of 2.75–2.79 Å.

The relaxation of Na2TlHgAu8 on the coarser k-mesh, printed by the script:
step   energy/eV  volume/Å³  force/(eV/Å)  pressure/GPa  cycles
   1  -505.48767    233.272        0.0898         2.998      10
   2  -505.55139     239.51        0.0131          0.29      21
   3  -505.55222    240.203        0.0074         0.013      12

VASP's OSZICAR for Na2TlHgAu8, on the final 6×6×5 k-mesh:
       N       E                     dE             d eps       ncg     rms          rms(c)
DAV:   1    -0.505644144073E+03   -0.50564E+03   -0.38518E+00 10760   0.187E+01    0.104E+01
DAV:   2    -0.505582470075E+03    0.61674E-01   -0.29495E-01 13008   0.556E+00    0.726E+00
DAV:   3    -0.505582499774E+03   -0.29699E-04   -0.10106E-01 13272   0.252E+00    0.620E-01
DAV:   4    -0.505577297238E+03    0.52025E-02   -0.19029E-02 11832   0.154E+00    0.198E-01
DAV:   5    -0.505577519129E+03   -0.22189E-03   -0.16415E-03 13256   0.364E-01    0.838E-02
DAV:   6    -0.505577533572E+03   -0.14443E-04   -0.97988E-05 12960   0.113E-01    0.365E-02
DAV:   7    -0.505577537860E+03   -0.42885E-05   -0.75076E-06  5656   0.466E-02    0.656E-03
DAV:   8    -0.505577540836E+03   -0.29756E-05   -0.30459E-06  5008   0.238E-02
   1 F= -.50557754E+03 E0= -.50556626E+03  d E =-.225595E-01

Tl9Hg, as DFT relaxed it:
P4/mmm; a 3.888, b 3.888, c 18.922, α 90.0, β 90.0, γ 90.0
Tl 2g 0.000 0.000 0.094
Tl 2g 0.000 0.000 0.298
Tl 1b 0.000 0.000 0.500
Tl 2h 0.500 0.500 0.198
Tl 2h 0.500 0.500 0.399
Hg 1c 0.500 0.500 0.000
Tl has 14 neighbours at 3.27–3.89 Å; Hg has 10 neighbours at 3.27–3.74 Å.

The relaxation of Tl9Hg on the coarser k-mesh, printed by the script:
step   energy/eV  volume/Å³  force/(eV/Å)  pressure/GPa  cycles
   1  -521.84617    302.154        0.0642         -1.72      19
   2  -521.91244    296.149        0.0703        -1.179      13
   3  -521.97895    294.859        0.0692        -1.082      15
   4  -522.01451    281.768        0.0218         0.521      13
   5  -522.02125    285.724        0.0114        -0.015      18
   6  -522.06996    285.724        0.0902         0.189      17
   7  -522.08748    291.448        0.1096        -0.501      21
   8  -522.13672    292.319        0.1281        -0.718      15
   9  -522.17897    290.362        0.0831        -0.553      13
  10  -522.19073    285.191        0.0175         0.109      12
  11  -522.19479    286.023        0.0095         0.008      13

VASP's OSZICAR for Tl9Hg, on the final 9×9×2 k-mesh:
       N       E                     dE             d eps       ncg     rms          rms(c)
DAV:   1    -0.522228621023E+03   -0.52223E+03   -0.20248E+00  7088   0.178E+01    0.189E+00
DAV:   2    -0.522208266245E+03    0.20355E-01   -0.46371E-01  9368   0.101E+01    0.744E-01
DAV:   3    -0.522204194812E+03    0.40714E-02   -0.19658E-01  8568   0.810E+00    0.736E-01
DAV:   4    -0.522198915947E+03    0.52789E-02   -0.67029E-02  8848   0.388E+00    0.275E-01
DAV:   5    -0.522200410969E+03   -0.14950E-02   -0.13774E-02  7620   0.171E+00    0.120E-01
DAV:   6    -0.522200496024E+03   -0.85054E-04   -0.17861E-03  7344   0.797E-01    0.580E-02
DAV:   7    -0.522200525431E+03   -0.29407E-04   -0.49946E-04  8464   0.282E-01    0.160E-02
DAV:   8    -0.522200534037E+03   -0.86065E-05   -0.52474E-05  7048   0.892E-02    0.147E-02
DAV:   9    -0.522200537039E+03   -0.30013E-05   -0.11650E-05  5544   0.610E-02    0.664E-03
DAV:  10    -0.522200540136E+03   -0.30971E-05   -0.30354E-06  3408   0.408E-02    0.387E-03
DAV:  11    -0.522200540982E+03   -0.84667E-06   -0.18613E-06  3366   0.184E-02
   1 F= -.52220054E+03 E0= -.52219485E+03  d E =-.113837E-01

Tl13Hg2, as DFT relaxed it:
P-1; a 6.438, b 8.481, c 8.671, α 67.0, β 83.4, γ 82.4
Tl 2i 0.296 0.646 0.964
Tl 1a 0.000 0.000 0.000
Tl 2i 0.731 0.020 0.392
Tl 2i 0.922 0.533 0.266
Tl 2i 0.582 0.608 0.602
Tl 2i 0.536 0.830 0.168
Tl 2i 0.211 0.200 0.192
Hg 2i 0.128 0.774 0.394
Tl has 11 to 14 neighbours at 3.07–3.86 Å (uncounted ones from 3.93); Hg has 9 neighbours at 3.07–3.50 Å.

The relaxation of Tl13Hg2 on the coarser k-mesh, printed by the script:
step   energy/eV  volume/Å³  force/(eV/Å)  pressure/GPa  cycles
   1  -781.12874    448.125        0.0764        -1.513      10
   2  -781.19838    439.219        0.0857        -0.969      13
   3  -781.27861    435.631        0.0653        -0.714      12
   4   -781.3147    429.729        0.0451        -0.172      12
   5  -781.32708    424.421        0.0804         0.305      12
   6  -781.33421    425.733        0.0489          0.15      12
   7  -781.33764    429.092        0.0612        -0.125      12
   8  -781.34052    428.857        0.0542        -0.074      11
   9  -781.33663    426.585        0.0357          0.11      13
  10  -781.34543    427.571        0.0237         0.039      11
  11  -781.34489     428.38        0.0255         0.006      12
  12  -781.34381    428.892        0.0246        -0.033      12
  13  -781.33934    430.101        0.0772        -0.033      15
  14  -781.35061     430.32        0.0423         0.012      12
  15  -781.35173    431.204        0.1123         0.008      12
  16  -781.36618    430.951        0.0755        -0.016      15
  17  -781.37339    430.192         0.051        -0.007      11
  18  -781.37825    429.514        0.0571         0.108      12
  19  -781.38052    430.397        0.0211         0.057      15
  20  -781.38112    431.054        0.0139         0.029      12

VASP's OSZICAR for Tl13Hg2, on the final 5×4×5 k-mesh:
       N       E                     dE             d eps       ncg     rms          rms(c)
DAV:   1    -0.781264485193E+03   -0.78126E+03   -0.31648E+00 17976   0.192E+01    0.201E+00
DAV:   2    -0.781234590375E+03    0.29895E-01   -0.49598E-01 22688   0.631E+00    0.116E+00
DAV:   3    -0.781233886453E+03    0.70392E-03   -0.62632E-02 20792   0.248E+00    0.480E-01
DAV:   4    -0.781234464366E+03   -0.57791E-03   -0.26927E-03 20144   0.804E-01    0.179E-01
DAV:   5    -0.781234640624E+03   -0.17626E-03   -0.59592E-04 21416   0.236E-01    0.423E-02
DAV:   6    -0.781234644275E+03   -0.36517E-05   -0.95439E-05 21432   0.930E-02    0.102E-02
DAV:   7    -0.781234653058E+03   -0.87823E-05   -0.14798E-05 11000   0.404E-02    0.714E-03
DAV:   8    -0.781234659302E+03   -0.62444E-05   -0.40854E-06  8568   0.298E-02    0.188E-03
DAV:   9    -0.781234660395E+03   -0.10923E-05   -0.24554E-06  8536   0.202E-02
   1 F= -.78123466E+03 E0= -.78121667E+03  d E =-.359833E-01

Tl17Hg3, as DFT relaxed it:
Cm; a 11.429, b 5.646, c 18.541, α 90.0, β 107.3, γ 90.0
Tl 2a 0.752 0.000 0.131
Tl 2a 0.258 0.500 0.632
Tl 2a 0.752 0.500 0.368
Tl 2a 0.243 0.000 0.866
Tl 2a 0.944 0.000 0.321
Tl 2a 0.930 0.000 0.821
Tl 2a 0.061 0.000 0.173
Tl 2a 0.074 0.000 0.678
Tl 2a 0.049 0.500 0.430
Tl 2a 0.044 0.500 0.925
Tl 2a 0.949 0.500 0.078
Tl 2a 0.953 0.500 0.579
Tl 2a 0.852 0.000 0.477
Tl 2a 0.345 0.500 0.978
Tl 2a 0.649 0.500 0.018
Tl 2a 0.155 0.000 0.521
Tl 2a 0.134 0.500 0.277
Hg 2a 0.138 0.500 0.778
Hg 2a 0.849 0.500 0.222
Hg 2a 0.865 0.500 0.725
Tl has 11 to 14 neighbours at 3.11–3.93 Å (uncounted ones from 3.80); Hg has 8 to 10 neighbours at 2.98–3.75 Å (uncounted ones from 3.80).

The relaxation of Tl17Hg3 on the coarser k-mesh, printed by the script:
step    energy/eV  volume/Å³  force/(eV/Å)  pressure/GPa  cycles
   1  -1040.23265    597.527        0.0895        -1.483      18
   2  -1040.31863    585.653        0.0926        -0.953      14
   3  -1040.41497    578.061        0.0663        -0.484      14
   4  -1040.44743    572.466        0.0299        -0.132      14
   5  -1040.44344    568.034         0.054         0.175      14
   6  -1040.45313    570.562        0.0236         0.029      14
   7  -1040.45317    571.395        0.0289        -0.005      14
   8  -1040.45424    571.113        0.0152         0.017      13

VASP's OSZICAR for Tl17Hg3, on the final 7×6×2 k-mesh:
       N       E                     dE             d eps       ncg     rms          rms(c)
DAV:   1    -0.104126522906E+04   -0.10413E+04   -0.58808E+00 25344   0.357E+01    0.793E+00
DAV:   2    -0.104223625301E+04   -0.97102E+00   -0.13475E+01 30056   0.343E+01    0.137E+01
DAV:   3    -0.104017867810E+04    0.20576E+01   -0.46225E+00 29384   0.140E+01    0.203E+00
DAV:   4    -0.104036192493E+04   -0.18325E+00   -0.70822E-01 24120   0.718E+00    0.178E+00
DAV:   5    -0.104031973455E+04    0.42190E-01   -0.27092E-01 22320   0.725E+00    0.777E-01
DAV:   6    -0.104031830739E+04    0.14272E-02   -0.53965E-02 25480   0.276E+00    0.467E-01
DAV:   7    -0.104032042757E+04   -0.21202E-02   -0.21668E-02 22096   0.169E+00    0.249E-01
DAV:   8    -0.104032003059E+04    0.39698E-03   -0.35117E-03 21560   0.821E-01    0.127E-01
DAV:   9    -0.104032004639E+04   -0.15805E-04   -0.72805E-04 22984   0.308E-01    0.791E-02
DAV:  10    -0.104032006016E+04   -0.13769E-04   -0.25028E-04 23872   0.137E-01    0.475E-02
DAV:  11    -0.104032006344E+04   -0.32773E-05   -0.51089E-05 15600   0.110E-01
   1 F= -.10403201E+04 E0= -.10402969E+04  d E =-.463501E-01
